# Thermal expansion and heat capacity: Cs16ScGaFeCoH28, polymorph S47

The nominal charges in Cs16ScGaFeCoH28 are Cs +1, Sc +3, Ga +3, Fe +3, Co +3 and H -1.

The phonons here are calculated in the learned interatomic potential that was used for the structure search.

## Polymorph S47

The structure (P1, 48 atoms) was taken from DFT and relaxed again in the learned potential, since phonons need a structure at rest in the forces that are used. Its volume went from 22.657 to 22.484 Å³ per atom, a change of −0.8%, and the furthest that an atom moved within the cell was 0.083 Å. The conventional cell is then a = 6.215, b = 12.108 and c = 14.637 Å, with α = 82.0°, β = 87.8° and γ = 81.7°.

The force constants come from moving each of the 48 atoms of the primitive cell by ±0.02 Å along three axes, in a supercell of 240 atoms whose shortest repeat is 18.3 Å. On a mesh of 12×6×4 wave vectors, which avoids Γ, the frequencies reach 55.43 THz and average 15.57 THz. The lowest is 0.12 THz, so none is imaginary.

The harmonic modes give the following.

| T (K) | Heat capacity at a fixed cell (J/(K mol of atoms)) | Vibrational entropy (J/(K mol of atoms)) |
| --- | --- | --- |
| 50 | 7.78 | 7.11 |
| 100 | 9.97 | 13.28 |
| 150 | 11.62 | 17.63 |
| 200 | 13.28 | 21.20 |
| 250 | 14.81 | 24.34 |
| 300 | 16.13 | 27.16 |
| 350 | 17.25 | 29.73 |
| 400 | 18.19 | 32.09 |
| 450 | 19.00 | 34.28 |
| 500 | 19.68 | 36.32 |
| 600 | 20.77 | 40.01 |
| 700 | 21.58 | 43.28 |
| 800 | 22.19 | 46.20 |
| 900 | 22.66 | 48.84 |
| 1000 | 23.03 | 51.25 |

As a test, six supercells were drawn from the harmonic phonons' own distribution of displacements, with zero-point motion. This is the rms force that the harmonic constants miss in them, as a share of the whole, at the first of 100, 300 and 600 K where it passes 40%. A large share need not shift an element's mean frequency much.

| T (K) | All atoms of S47 | H | Sc | Fe | Co | Ga | Cs |
| --- | --- | --- | --- | --- | --- | --- | --- |
| 100 | 38% | 37% | 37% | 44% | 34% | 42% | 41% |
| 300 | 43% | 44% | 36% | 40% | 39% | 48% | 48% |

Polymorph S47's thermal expansion couldn't be calculated. To first order, warming to 300 K would strain it by 0.9% in the mean and 3.8% along one direction, and that theory is used only up to 1.7% and 3%. The potential has no spins, so magnetic order, its heat capacity and its coupling to the lattice are left out. In S47 43% of the rms force at 300 K isn't harmonic, so its values at that temperature and above are rough. For Fe in S47 44% of the rms force isn't harmonic at 100 K, so that element's motion is rough from there. No separate long-range electric term is added to the phonons, so the splitting of longitudinal from transverse optical modes is missing at Γ and rough near it. Values above room temperature assume that the phase survives.
